# Excerpts of the magnetic runs: Th4Sc2Pd2O13

The nominal charges in Th4Sc2Pd2O13 are Th +4, Sc +3, Pd +2 and O -2.

Starting structure, polymorph S3, as r²SCAN+rVV10 relaxed it
atoms  volume (Å³ an atom)
42     13.791

Our DFT code, linear response in r²SCAN+U, polymorph S3, in a first state, with U in = Pd 4.0 eV, cell repeated 2×1×1
Crystal: 84 atoms, lattice volume = 1158.441 Å³
Pd (atom 30 and its equivalents): n₀ = 8.7669, χ₀ = -0.1522 eV⁻¹, χ = -0.0919 eV⁻¹, U = 4.314 eV
Pd (atom 31 and its equivalents): n₀ = 8.7602, χ₀ = -0.1649 eV⁻¹, χ = -0.0989 eV⁻¹, U = 4.046 eV
Pd (atom 32 and its equivalents): n₀ = 8.7581, χ₀ = -0.1514 eV⁻¹, χ = -0.0910 eV⁻¹, U = 4.386 eV
Pd (atom 33 and its equivalents): n₀ = 8.7729, χ₀ = -0.1686 eV⁻¹, χ = -0.0978 eV⁻¹, U = 4.280 eV

U by element, polymorph S3. The U used comes from the state before the last search, as the mean over that element's sites, and the last column is how far it moves when recalculated in that search's lowest state
element  U used (eV)  from             change (eV)
Pd       4.26         linear response  no usable value

Occupation-matrix control in r²SCAN+U, polymorph S3, Pd with 8 electrons: 12 of 12 starts converged (the shell has 10 high-spin fillings), and the lowest 10 are listed
start                               above lowest (eV an ion)  gap (eV)  moments (μB)
↑ z2 xz yz x2-y2 xy, ↓ z2 xz xy     0.0000                    2.23      Pd |m| 0.00 to 0.00
↑ z2 xz yz x2-y2 xy, ↓ yz x2-y2 xy  0.0000                    2.23      Pd |m| 0.00 to 0.00
↑ z2 xz yz x2-y2 xy, ↓ z2 x2-y2 xy  0.0000                    2.23      Pd |m| 0.00 to 0.00
↑ z2 xz yz xy, ↓ z2 xz yz xy        0.0000                    2.23      Pd |m| 0.00 to 0.00
↑ xz yz x2-y2 xy, ↓ xz yz x2-y2 xy  0.0000                    2.23      Pd |m| 0.00 to 0.00
↑ z2 xz yz x2-y2 xy, ↓ xz yz xy     0.3193                    0.44      O |m| 0.00 to 0.11 Pd |m| 0.00 to 1.20
↑ z2 xz yz x2-y2 xy, ↓ xz x2-y2 xy  0.3193                    0.44      O |m| 0.00 to 0.11 Pd |m| 0.00 to 1.20
↑ z2 xz yz x2-y2 xy, ↓ z2 xz x2-y2  0.3193                    0.44      O |m| 0.00 to 0.11 Pd |m| 0.00 to 1.20
↑ z2 xz yz x2-y2 xy, ↓ z2 xz yz     0.3206                    0.40      O |m| 0.00 to 0.18 Pd |m| 0.00 to 1.17
↑ z2 xz yz x2-y2 xy, ↓ xz yz x2-y2  0.3206                    0.40      O |m| 0.00 to 0.18 Pd |m| 0.00 to 1.17

Our DFT code, U-ramping in r²SCAN+U, polymorph S3 (some columns)
ramp step   1: up U = 0.0000 eV  F+E_penalty+E_count = -157316.81293005 eV  (n_scf = 21, accepted)
ramp step   2: up U = 0.2500 eV  F+E_penalty+E_count = -157316.44754144 eV  (n_scf = 10, accepted)
ramp step   3: up U = 0.5000 eV  F+E_penalty+E_count = -157316.08520941 eV  (n_scf = 10, accepted)
ramp step   4: up U = 1.0000 eV  F+E_penalty+E_count = -157315.36931144 eV  (n_scf = 11, accepted)
ramp step   5: up U = 1.5000 eV  F+E_penalty+E_count = -157314.66447035 eV  (n_scf = 11, accepted)
ramp step   6: up U = 2.2500 eV  F+E_penalty+E_count = -157313.62641733 eV  (n_scf = 11, accepted)
ramp step   7: up U = 3.0000 eV  F+E_penalty+E_count = -157312.60953367 eV  (n_scf = 11, accepted)
ramp step   8: up U = 3.7500 eV  F+E_penalty+E_count = -157311.61193181 eV  (n_scf = 11, accepted)
ramp step   9: up U = 4.2600 eV  F+E_penalty+E_count = -157310.94371753 eV  (n_scf = 10, accepted)

The routes to the ground state at that U, polymorph S3. Each is named for its start, which the run is free to leave. The fillings tried have the nominal charge's count of electrons, or one within an electron of it. Where none of them beat the state that the search began with, an element's lowest filling is that state's
route                          E (eV)         gap (eV)  moments (μB)
lowest of all                  -157310.94372  2.225     Pd +0.00,+0.00,-0.00,-0.00
each element's lowest filling  -157310.94371  2.226     Pd +0.00,+0.00,+0.00,+0.00
Our code's search              -157310.94372  2.225     Pd +0.00,+0.00,+0.00,+0.00
U-ramping                      -157310.94372  2.225     Pd +0.00,+0.00,-0.00,-0.00

Starting structure, polymorph F1 (state F1-1), as r²SCAN+rVV10 relaxed it
atoms  volume (Å³ an atom)
21     13.366

Our DFT code, linear response in r²SCAN+U, polymorph F1, in a first state, with U in = Pd 4.0 eV, cell repeated 2×1×1
Crystal: 42 atoms, lattice volume = 561.381 Å³
Pd (atom 15 and its equivalents): n₀ = 8.7849, χ₀ = -0.1553 eV⁻¹, χ = -0.0913 eV⁻¹, U = 4.511 eV
Pd (atom 16 and its equivalents): n₀ = 8.7849, χ₀ = -0.1552 eV⁻¹, χ = -0.0913 eV⁻¹, U = 4.510 eV

U by element, polymorph F1. The U used comes from the state before the last search, as the mean over that element's sites, and the last column is how far it moves when recalculated in that search's lowest state
element  U used (eV)  from             change (eV)
Pd       4.51         linear response  no usable value

Occupation-matrix control in r²SCAN+U, polymorph F1, Pd with 8 electrons: 12 of 12 starts converged, and the lowest 12 end within 1 meV an ion of each other
above lowest (eV an ion)  gap (eV)  moments (μB)
0.0000                    3.09      Pd -0.00,-0.00

Our DFT code, U-ramping in r²SCAN+U, polymorph F1 (some columns)
ramp step   1: up U = 0.0000 eV  F+E_penalty+E_count = -78658.41814838 eV  (n_scf = 18, accepted)
ramp step   2: up U = 0.2500 eV  F+E_penalty+E_count = -78658.23060780 eV  (n_scf = 9, accepted)
ramp step   3: up U = 0.5000 eV  F+E_penalty+E_count = -78658.04439690 eV  (n_scf = 9, accepted)
ramp step   4: up U = 1.0000 eV  F+E_penalty+E_count = -78657.67583753 eV  (n_scf = 10, accepted)
ramp step   5: up U = 1.5000 eV  F+E_penalty+E_count = -78657.31222525 eV  (n_scf = 10, accepted)
ramp step   6: up U = 2.2500 eV  F+E_penalty+E_count = -78656.77557669 eV  (n_scf = 10, accepted)
ramp step   7: up U = 3.0000 eV  F+E_penalty+E_count = -78656.24880001 eV  (n_scf = 10, accepted)
ramp step   8: up U = 3.7500 eV  F+E_penalty+E_count = -78655.73120969 eV  (n_scf = 10, accepted)
ramp step   9: up U = 4.5000 eV  F+E_penalty+E_count = -78655.22216939 eV  (n_scf = 10, accepted)
ramp step  10: up U = 4.5100 eV  F+E_penalty+E_count = -78655.21543722 eV  (n_scf = 5, accepted)

The routes to the ground state at that U, polymorph F1. Each is named for its start, which the run is free to leave. The fillings tried have the nominal charge's count of electrons, or one within an electron of it. Where none of them beat the state that the search began with, an element's lowest filling is that state's
route                          E (eV)        gap (eV)  moments (μB)
lowest of all                  -78655.21544  3.09      Pd -0.00,-0.00
each element's lowest filling  -78655.21543  3.091     Pd +0.00,+0.00
Our code's search              -78655.21544  3.091     Pd +0.00,+0.00
U-ramping                      -78655.21544  3.09      Pd -0.00,-0.00

Starting structure, polymorph F2 (state F2-1), as r²SCAN+rVV10 relaxed it
atoms  volume (Å³ an atom)
42     13.376

Our DFT code, linear response in r²SCAN+U, polymorph F2, in a first state, with U in = Pd 4.0 eV, cell repeated 2×1×1
Crystal: 84 atoms, lattice volume = 1123.579 Å³
Pd (atom 30 and its equivalents): n₀ = 8.7942, χ₀ = -0.1581 eV⁻¹, χ = -0.0919 eV⁻¹, U = 4.553 eV
Pd (atom 31 and its equivalents): n₀ = 8.7864, χ₀ = -0.1557 eV⁻¹, χ = -0.0916 eV⁻¹, U = 4.496 eV
Pd (atom 33 and its equivalents): n₀ = 8.7709, χ₀ = -0.1557 eV⁻¹, χ = -0.0913 eV⁻¹, U = 4.521 eV

U by element, polymorph F2. The U used comes from the state before the last search, as the mean over that element's sites, and the last column is how far it moves when recalculated in that search's lowest state
element  U used (eV)  from             change (eV)
Pd       4.52         linear response  no usable value

Occupation-matrix control in r²SCAN+U, polymorph F2, Pd with 8 electrons: 12 of 12 starts converged, and the lowest 12 end within 1 meV an ion of each other
above lowest (eV an ion)  gap (eV)  moments (μB)
0.0000                    3.10      Pd |m| 0.00 to 0.00

Our DFT code, U-ramping in r²SCAN+U, polymorph F2 (some columns)
ramp step   1: up U = 0.0000 eV  F+E_penalty+E_count = -157316.66774031 eV  (n_scf = 18, accepted)
ramp step   2: up U = 0.2500 eV  F+E_penalty+E_count = -157316.29272471 eV  (n_scf = 9, accepted)
ramp step   3: up U = 0.5000 eV  F+E_penalty+E_count = -157315.92037362 eV  (n_scf = 9, accepted)
ramp step   4: up U = 1.0000 eV  F+E_penalty+E_count = -157315.18340735 eV  (n_scf = 10, accepted)
ramp step   5: up U = 1.5000 eV  F+E_penalty+E_count = -157314.45634361 eV  (n_scf = 10, accepted)
ramp step   6: up U = 2.2500 eV  F+E_penalty+E_count = -157313.38328979 eV  (n_scf = 10, accepted)
ramp step   7: up U = 3.0000 eV  F+E_penalty+E_count = -157312.32996865 eV  (n_scf = 10, accepted)
ramp step   8: up U = 3.7500 eV  F+E_penalty+E_count = -157311.29499947 eV  (n_scf = 10, accepted)
ramp step   9: up U = 4.5000 eV  F+E_penalty+E_count = -157310.27710475 eV  (n_scf = 10, accepted)
ramp step  10: up U = 4.5200 eV  F+E_penalty+E_count = -157310.25018350 eV  (n_scf = 6, accepted)

The routes to the ground state at that U, polymorph F2. Each is named for its start, which the run is free to leave. The fillings tried have the nominal charge's count of electrons, or one within an electron of it. Where none of them beat the state that the search began with, an element's lowest filling is that state's
route                          E (eV)         gap (eV)  moments (μB)
lowest of all                  -157310.25018  3.1       Pd -0.00,-0.00,-0.00,+0.00
each element's lowest filling  -157310.25018  3.1       Pd +0.00,+0.00,+0.00,+0.00
Our code's search              -157310.25018  3.1       Pd +0.00,+0.00,+0.00,+0.00
U-ramping                      -157310.25018  3.1       Pd +0.00,-0.00,-0.00,-0.00

Starting structure, polymorph S12, as r²SCAN+rVV10 relaxed it
atoms  volume (Å³ an atom)
42     13.870

Our DFT code, linear response in r²SCAN+U, polymorph S12, in a first state, with U in = Pd 4.0 eV, cell repeated 2×1×1
Crystal: 84 atoms, lattice volume = 1165.096 Å³
Pd (atom 30 and its equivalents): n₀ = 8.7602, χ₀ = -0.1552 eV⁻¹, χ = -0.0929 eV⁻¹, U = 4.323 eV
Pd (atom 31 and its equivalents): n₀ = 8.7760, χ₀ = -0.1546 eV⁻¹, χ = -0.0949 eV⁻¹, U = 4.071 eV
Pd (atom 32 and its equivalents): n₀ = 8.7519, χ₀ = -0.1516 eV⁻¹, χ = -0.0910 eV⁻¹, U = 4.385 eV
Pd (atom 33 and its equivalents): n₀ = 8.7933, χ₀ = -0.1672 eV⁻¹, χ = -0.0977 eV⁻¹, U = 4.252 eV

U by element, polymorph S12. The U used comes from the state before the last search, as the mean over that element's sites, and the last column is how far it moves when recalculated in that search's lowest state
element  U used (eV)  from             change (eV)
Pd       4.26         linear response  no usable value

Occupation-matrix control in r²SCAN+U, polymorph S12, Pd with 8 electrons: 12 of 12 starts converged (the shell has 10 high-spin fillings), and the lowest 10 are listed
start                               above lowest (eV an ion)  gap (eV)  moments (μB)
↑ z2 xz yz x2-y2 xy, ↓ xz yz xy     0.0000                    2.55      Pd |m| 0.00 to 0.00
↑ z2 xz yz x2-y2 xy, ↓ xz yz x2-y2  0.0000                    2.55      Pd |m| 0.00 to 0.00
↑ z2 xz yz x2-y2 xy, ↓ xz x2-y2 xy  0.0000                    2.55      Pd |m| 0.00 to 0.00
↑ z2 xz yz x2-y2 xy, ↓ z2 yz x2-y2  0.0000                    2.55      Pd |m| 0.00 to 0.00
↑ z2 xz yz x2-y2 xy, ↓ z2 xz x2-y2  0.0000                    2.55      Pd |m| 0.00 to 0.00
↑ z2 xz yz xy, ↓ z2 xz yz xy        0.0000                    2.55      Pd |m| 0.00 to 0.00
↑ xz yz x2-y2 xy, ↓ xz yz x2-y2 xy  0.0000                    2.55      Pd |m| 0.00 to 0.00
↑ z2 xz yz x2-y2 xy, ↓ z2 xz yz     0.3616                    0.52      O |m| 0.00 to 0.22 Pd |m| 0.00 to 1.18
↑ z2 xz yz x2-y2 xy, ↓ z2 xz xy     0.3616                    0.52      O |m| 0.00 to 0.22 Pd |m| 0.00 to 1.18
↑ z2 xz yz x2-y2 xy, ↓ z2 yz xy     0.7434                    0.32      O |m| 0.00 to 0.35 Pd |m| 0.01 to 1.18

Our DFT code, U-ramping in r²SCAN+U, polymorph S12 (some columns)
ramp step   1: up U = 0.0000 eV  F+E_penalty+E_count = -157316.19865719 eV  (n_scf = 20, accepted)
ramp step   2: up U = 0.2500 eV  F+E_penalty+E_count = -157315.83941900 eV  (n_scf = 10, accepted)
ramp step   3: up U = 0.5000 eV  F+E_penalty+E_count = -157315.48306031 eV  (n_scf = 10, accepted)
ramp step   4: up U = 1.0000 eV  F+E_penalty+E_count = -157314.77859000 eV  (n_scf = 11, accepted)
ramp step   5: up U = 1.5000 eV  F+E_penalty+E_count = -157314.08450746 eV  (n_scf = 11, accepted)
ramp step   6: up U = 2.2500 eV  F+E_penalty+E_count = -157313.06140332 eV  (n_scf = 11, accepted)
ramp step   7: up U = 3.0000 eV  F+E_penalty+E_count = -157312.05813583 eV  (n_scf = 11, accepted)
ramp step   8: up U = 3.7500 eV  F+E_penalty+E_count = -157311.07292296 eV  (n_scf = 11, accepted)
ramp step   9: up U = 4.2600 eV  F+E_penalty+E_count = -157310.41248413 eV  (n_scf = 10, accepted)

The routes to the ground state at that U, polymorph S12. Each is named for its start, which the run is free to leave. The fillings tried have the nominal charge's count of electrons, or one within an electron of it. Where none of them beat the state that the search began with, an element's lowest filling is that state's
route                          E (eV)         gap (eV)  moments (μB)
lowest of all                  -157310.41248  2.553     Pd -0.00,+0.00,-0.00,-0.00
each element's lowest filling  -157310.41248  2.552     Pd -0.00,-0.00,-0.00,-0.00
Our code's search              -157310.41248  2.553     Pd +0.00,+0.00,+0.00,+0.00
U-ramping                      -157310.41248  2.553     Pd -0.00,+0.00,-0.00,-0.00

Starting structure, polymorph S8, as r²SCAN+rVV10 relaxed it
atoms  volume (Å³ an atom)
42     13.799

Our DFT code, linear response in r²SCAN+U, polymorph S8, in a first state, with U in = Pd 4.0 eV, cell repeated 2×1×1
Crystal: 84 atoms, lattice volume = 1159.083 Å³
Pd (atom 30 and its equivalents): n₀ = 8.7605, χ₀ = -0.1547 eV⁻¹, χ = -0.0918 eV⁻¹, U = 4.427 eV
Pd (atom 31 and its equivalents): n₀ = 8.7742, χ₀ = -0.1597 eV⁻¹, χ = -0.0935 eV⁻¹, U = 4.434 eV
Pd (atom 32 and its equivalents): n₀ = 8.7688, χ₀ = -0.1619 eV⁻¹, χ = -0.0948 eV⁻¹, U = 4.373 eV
Pd (atom 33 and its equivalents): n₀ = 8.7656, χ₀ = -0.1570 eV⁻¹, χ = -0.0927 eV⁻¹, U = 4.420 eV

U by element, polymorph S8. The U used comes from the state before the last search, as the mean over that element's sites, and the last column is how far it moves when recalculated in that search's lowest state
element  U used (eV)  from             change (eV)
Pd       4.41         linear response  no usable value

Occupation-matrix control in r²SCAN+U, polymorph S8, Pd with 8 electrons: 12 of 12 starts converged, and the lowest 12 end within 1 meV an ion of each other
above lowest (eV an ion)  gap (eV)  moments (μB)
0.0000                    2.70      Pd |m| 0.00 to 0.00

Our DFT code, U-ramping in r²SCAN+U, polymorph S8 (some columns)
ramp step   1: up U = 0.0000 eV  F+E_penalty+E_count = -157316.27270959 eV  (n_scf = 20, accepted)
ramp step   2: up U = 0.2500 eV  F+E_penalty+E_count = -157315.90003306 eV  (n_scf = 10, accepted)
ramp step   3: up U = 0.5000 eV  F+E_penalty+E_count = -157315.53021986 eV  (n_scf = 10, accepted)
ramp step   4: up U = 1.0000 eV  F+E_penalty+E_count = -157314.79887198 eV  (n_scf = 11, accepted)
ramp step   5: up U = 1.5000 eV  F+E_penalty+E_count = -157314.07806833 eV  (n_scf = 10, accepted)
ramp step   6: up U = 2.2500 eV  F+E_penalty+E_count = -157313.01541873 eV  (n_scf = 11, accepted)
ramp step   7: up U = 3.0000 eV  F+E_penalty+E_count = -157311.97349822 eV  (n_scf = 11, accepted)
ramp step   8: up U = 3.7500 eV  F+E_penalty+E_count = -157310.95072016 eV  (n_scf = 11, accepted)
ramp step   9: up U = 4.4100 eV  F+E_penalty+E_count = -157310.06536047 eV  (n_scf = 10, accepted)

The routes to the ground state at that U, polymorph S8. Each is named for its start, which the run is free to leave. The fillings tried have the nominal charge's count of electrons, or one within an electron of it. Where none of them beat the state that the search began with, an element's lowest filling is that state's
route                          E (eV)         gap (eV)  moments (μB)
lowest of all                  -157310.06536  2.704     Pd +0.00,+0.00,+0.00,-0.00
each element's lowest filling  -157310.06536  2.704     Pd +0.00,+0.00,+0.00,+0.00
Our code's search              -157310.06536  2.704     Pd +0.00,+0.00,+0.00,+0.00
U-ramping                      -157310.06536  2.704     Pd +0.00,+0.00,+0.00,-0.00
